# A shear to the peak of the stress for S1: CsRbAgBrF2

Its self-consistent runs. A gap that is reported also takes in k-points off these meshes
| Program | Functional | Cutoff (eV) | Cell | Å³/atom | k-points | Energy (eV) | Band edges on its mesh (eV) | Pressure (GPa) | Largest force (eV/Å) |
| --- | --- | --- | --- | --- | --- | --- | --- | --- | --- |
| Our DFT code | r2scan+rvv10 | 500 | Cs2Rb2Ag2Br2F4 | 24.912 | 18 | −41958.39185 | 4.8610 7.7951 | −0.082 | 0.0016 |
| Our DFT code | r2scan+rvv10 | 500 | Cs2Rb2Ag2Br2F4 | 25.161 | 18 | −41958.38699 | 4.7588 7.6857 | −0.290 | 0.0003 |
| Our DFT code | r2scan+rvv10 | 500 | Cs2Rb2Ag2Br2F4 | 25.161 | 18 | −41958.38587 | 4.7257 7.6656 | −0.389 | 0.0006 |
| Our DFT code | r2scan+rvv10 | 500 | Cs2Rb2Ag2Br2F4 | 25.161 | 18 | −41958.38698 | 4.7639 7.6714 | −0.325 | 0.0003 |
| Our DFT code | r2scan+rvv10 | 500 | Cs2Rb2Ag2Br2F4 | 24.816 | 18 | −41958.39218 | 4.8968 7.8420 | 0.005 | 0.0008 |
| Our DFT code | r2scan+rvv10 | 500 | Cs2Rb2Ag2Br2F4 | 24.822 | 18 | −41958.39218 | 4.8943 7.8389 | −0.002 | 0.0011 |
| Our DFT code | r2scan+rvv10 | 500 | Cs2Rb2Ag2Br2F4 | 24.551 | 18 | −41958.37693 | 4.9918 7.9648 | 0.211 | 0.0015 |
| Our DFT code | r2scan+rvv10 | 500 | Cs2Rb2Ag2Br2F4 | 24.745 | 18 | −41958.37894 | 4.9035 7.8719 | 0.010 | 0.0010 |
| Our DFT code | r2scan+rvv10 | 500 | Cs2Rb2Ag2Br2F4 | 24.770 | 18 | −41958.37931 | 4.9040 7.8614 | 0.008 | 0.0009 |
| Our DFT code | r2scan+rvv10 | 500 | Cs2Rb2Ag2Br2F4 | 24.789 | 18 | −41958.37938 | 4.9030 7.8525 | 0.002 | 0.0019 |
| Our DFT code | r2scan+rvv10 | 500 | Cs2Rb2Ag2Br2F4 | 24.745 | 18 | −41958.34080 | 4.9051 7.8547 | −0.082 | 0.0017 |
| Our DFT code | r2scan+rvv10 | 500 | Cs2Rb2Ag2Br2F4 | 24.652 | 18 | −41958.34361 | 4.9292 7.9038 | −0.023 | 0.0020 |
| Our DFT code | r2scan+rvv10 | 500 | Cs2Rb2Ag2Br2F4 | 24.623 | 18 | −41958.34387 | 4.9379 7.9183 | 0.000 | 0.0023 |
| Our DFT code | r2scan+rvv10 | 500 | Cs2Rb2Ag2Br2F4 | 24.447 | 18 | −41958.29961 | 4.9468 7.9833 | −0.070 | 0.0003 |
| Our DFT code | r2scan+rvv10 | 500 | Cs2Rb2Ag2Br2F4 | 24.387 | 18 | −41958.30214 | 4.9728 8.0151 | −0.002 | 0.0013 |
| Our DFT code | r2scan+rvv10 | 500 | Cs2Rb2Ag2Br2F4 | 24.396 | 18 | −41958.30229 | 4.9727 8.0101 | −0.003 | 0.0010 |
| Our DFT code | r2scan+rvv10 | 500 | Cs2Rb2Ag2Br2F4 | 24.391 | 18 | −41958.30229 | 4.9742 8.0128 | 0.002 | 0.0019 |
| Our DFT code | r2scan+rvv10 | 500 | Cs2Rb2Ag2Br2F4 | 24.143 | 18 | −41958.23563 | 5.0028 8.1424 | 0.201 | 0.0018 |
| Our DFT code | r2scan+rvv10 | 500 | Cs2Rb2Ag2Br2F4 | 24.332 | 18 | −41958.23880 | 4.9325 8.0360 | −0.001 | 0.0011 |
| Our DFT code | r2scan+rvv10 | 500 | Cs2Rb2Ag2Br2F4 | 24.360 | 18 | −41958.23976 | 4.9318 8.0156 | −0.012 | 0.0006 |
| Our DFT code | r2scan+rvv10 | 500 | Cs2Rb2Ag2Br2F4 | 24.360 | 18 | −41958.24019 | 4.9386 8.0131 | −0.000 | 0.0020 |
| Our DFT code | r2scan+rvv10 | 500 | Cs2Rb2Ag2Br2F4 | 24.323 | 18 | −41958.14773 | 4.9590 8.0197 | 0.104 | 0.0009 |
| Our DFT code | r2scan+rvv10 | 500 | Cs2Rb2Ag2Br2F4 | 24.421 | 18 | −41958.14790 | 4.9142 7.9580 | −0.003 | 0.0014 |
| Our DFT code | r2scan+rvv10 | 500 | Cs2Rb2Ag2Br2F4 | 24.477 | 18 | −41958.04122 | 4.9540 7.8874 | 0.062 | 0.0015 |
| Our DFT code | r2scan+rvv10 | 500 | Cs2Rb2Ag2Br2F4 | 24.535 | 18 | −41958.04044 | 4.9271 7.8458 | −0.002 | 0.0013 |
| Our DFT code | r2scan+rvv10 | 500 | Cs2Rb2Ag2Br2F4 | 24.639 | 18 | −41957.95986 | 4.7783 7.6852 | 0.206 | 0.0019 |
| Our DFT code | r2scan+rvv10 | 500 | Cs2Rb2Ag2Br2F4 | 24.816 | 18 | −41957.96250 | 4.6942 7.5923 | 0.002 | 0.0019 |
| Our DFT code | r2scan+rvv10 | 500 | Cs2Rb2Ag2Br2F4 | 24.820 | 18 | −41957.96218 | 4.6945 7.5917 | −0.003 | 0.0019 |
| Our DFT code | r2scan+rvv10 | 500 | Cs2Rb2Ag2Br2F4 | 24.392 | 18 | −41958.19720 | 4.8976 7.9866 | −0.007 | 0.0015 |
| Our DFT code | r2scan+rvv10 | 500 | Cs2Rb2Ag2Br2F4 | 24.384 | 18 | −41958.19730 | 4.8992 7.9910 | −0.003 | 0.0012 |
| Our DFT code | r2scan+rvv10 | 500 | Cs2Rb2Ag2Br2F4 | 24.403 | 18 | −41958.17326 | 4.9076 7.9749 | −0.005 | 0.0013 |
| Our DFT code | r2scan+rvv10 | 500 | Cs2Rb2Ag2Br2F4 | 24.479 | 18 | −41958.09389 | 4.9264 7.9059 | −0.014 | 0.0007 |
| Our DFT code | r2scan+rvv10 | 500 | Cs2Rb2Ag2Br2F4 | 24.466 | 18 | −41958.09405 | 4.9332 7.9154 | 0.003 | 0.0017 |
